# Thermoelectric transport: AlAg10B5Se6S8, polymorph F2

The nominal charges in AlAg10B5Se6S8 are Al +3, Ag +1, B +3, Se -2 and S -2.

Seebeck coefficient from the bands alone at 300 K, by net doping, for F2-1 with a gap of 2.02 eV, in μV/K (VASP, r²SCAN without spin–orbit coupling; BoltzTraP2; ± is the largest change with a tenth of the k-points left out)
| State | Carriers | 10¹⁸ per cm³ | 10¹⁹ | 10²⁰ | 10¹⁹, with the rate following the density of states |
| --- | --- | --- | --- | --- | --- |
| F2-1 | holes | +606 | +409 ± 1 | +220 | +333 |
| F2-1 | electrons | −338 | −156 ± 1 | −42 | −109 |

No power factor or zT
Neither is given for holes and electrons, since their scattering wasn't calculated.
